# A shear to the peak of the stress for EuNb2CrO8: Eu3Nb4CrO16

Its self-consistent runs, the preliminary ones and those for corrections included. Energies and band edges depend on the program, functional, cutoff and k-points. A gap that is reported also takes in k-points off these meshes. This build of our DFT code has its own zero of energy, so its totals and levels can't be compared with an earlier build's, and its gaps can differ too
| Program | Functional | Cutoff (eV) | Cell | Å³/atom | k-points | Energy (eV) | Band edges on its mesh (eV) | Pressure (GPa) | Largest force (eV/Å) |
| --- | --- | --- | --- | --- | --- | --- | --- | --- | --- |
| Our DFT code | r2scan+rvv10 (spin) | 500 | Eu2Cr2Nb4O16 | 11.594 | 14 | −242.71320 | −4.3497 −4.3133 | −0.176 | 0.0838 |
| Our DFT code | r2scan+rvv10 (spin) | 500 | Eu2Cr2Nb4O16 | 11.581 | 48 | −242.71478 | −4.3526 −4.3226 | −0.005 | 0.0042 |
| Our DFT code | r2scan+rvv10 (spin) | 500 | Eu2Cr2Nb4O16 | 11.581 | 100 | −242.71478 | −4.3483 −4.3199 | −0.005 | 0.0042 |
| Our DFT code | r2scan+rvv10 (spin) | 500 | Eu2Cr2Nb4O16 | 11.581 | 76 | −242.70087 | −4.3327 −4.3100 | −0.111 | 0.0005 |
| Our DFT code | r2scan+rvv10 (spin) | 500 | Eu2Cr2Nb4O16 | 11.697 | 76 | −242.66623 | −4.3660 −4.3520 | −2.029 | 0.0004 |
| Our DFT code | r2scan+rvv10 (spin) | 500 | Eu2Cr2Nb4O16 | 11.697 | 76 | −242.68169 | −4.3670 −4.3568 | −1.657 | 0.0012 |
| Our DFT code | r2scan+rvv10 (spin) | 500 | Eu2Cr2Nb4O16 | 11.697 | 76 | −242.67432 | −4.3765 −4.3614 | −1.972 | 0.0017 |
| Our DFT code | r2scan+rvv10 (spin) | 500 | Eu2Cr2Nb4O16 | 11.577 | 76 | −242.70136 | −4.3317 −4.3089 | 0.000 | 0.0017 |
| Our DFT code | r2scan+rvv10 (spin) | 500 | Eu2Cr2Nb4O16 | 11.563 | 76 | −242.50482 | −4.2844 −4.2708 | 0.147 | 0.0012 |
| Our DFT code | r2scan+rvv10 (spin) | 500 | Eu2Cr2Nb4O16 | 11.572 | 76 | −242.50500 | −4.2881 −4.2747 | −0.004 | 0.0006 |
| Our DFT code | r2scan+rvv10 (spin) | 500 | Eu2Cr2Nb4O16 | 11.565 | 76 | −241.89614 | −4.2393 −4.2353 | 0.233 | 0.0070 |
| Our DFT code | r2scan+rvv10 (spin) | 500 | Eu2Cr2Nb4O16 | 11.575 | 76 | −241.89704 | −4.2443 −4.2401 | −0.015 | 0.0061 |
| Our DFT code | r2scan+rvv10 (spin) | 500 | Eu2Cr2Nb4O16 | 11.578 | 76 | −240.94513 | −4.2005 −4.1994 | 0.242 | 0.0079 |
| Our DFT code | r2scan+rvv10 (spin) | 500 | Eu2Cr2Nb4O16 | 11.585 | 76 | −240.94640 | −4.2023 −4.2009 | −0.051 | 0.0039 |
| Our DFT code | r2scan+rvv10 (spin) | 500 | Eu2Cr2Nb4O16 | 11.592 | 76 | −241.01428 | −4.2509 −4.2238 | 3.314 | 0.0066 |
| Our DFT code | r2scan+rvv10 (spin) | 500 | Eu2Cr2Nb4O16 | 11.785 | 76 | −241.12695 | −4.3545 −4.3206 | −0.010 | 0.0058 |
| Our DFT code | r2scan+rvv10 (spin) | 500 | Eu2Cr2Nb4O16 | 11.802 | 76 | −241.13042 | −4.3541 −4.3208 | 0.208 | 0.0035 |
| Our DFT code | r2scan+rvv10 (spin) | 500 | Eu2Cr2Nb4O16 | 11.818 | 76 | −241.13092 | −4.3577 −4.3250 | 0.113 | 0.0103 |
| Our DFT code | r2scan+rvv10 (spin) | 500 | Eu2Cr2Nb4O16 | 11.833 | 76 | −241.13101 | −4.3619 −4.3298 | 0.022 | 0.0102 |
| Our DFT code | r2scan+rvv10 (spin) | 500 | Eu2Cr2Nb4O16 | 11.837 | 76 | −241.13100 | −4.3634 −4.3313 | −0.040 | 0.0088 |
| Our DFT code | r2scan+rvv10 (spin) | 500 | Eu2Cr2Nb4O16 | 11.834 | 76 | −241.13101 | −4.3624 −4.3303 | −0.000 | 0.0093 |
| Our DFT code | r2scan+rvv10 (spin) | 500 | Eu2Cr2Nb4O16 | 11.580 | 76 | −241.45929 | −4.2239 −4.2179 | −0.041 | 0.0079 |
| Our DFT code | r2scan+rvv10 (spin) | 500 | Eu2Cr2Nb4O16 | 11.588 | 76 | −240.37205 |  | −0.026 | 0.0035 |
| Our DFT code | r2scan+rvv10 (spin) | 500 | Eu2Cr2Nb4O16 | 11.579 | 76 | −240.37661 |  | −0.155 | 0.0058 |
| Our DFT code | r2scan+rvv10 (spin) | 500 | Eu2Cr2Nb4O16 | 11.556 | 76 | −240.38296 | −4.1738 −4.1706 | −0.177 | 0.0081 |
| Our DFT code | r2scan+rvv10 (spin) | 500 | Eu2Cr2Nb4O16 | 11.430 | 76 | −241.03399 | −4.2543 −4.1746 | 2.798 | 0.0096 |
| Our DFT code | r2scan+rvv10 (spin) | 500 | Eu2Cr2Nb4O16 | 11.512 | 76 | −241.05678 | −4.2690 −4.2059 | 2.483 | 0.0080 |
| Our DFT code | r2scan+rvv10 (spin) | 500 | Eu2Cr2Nb4O16 | 11.942 | 76 | −240.98536 | −4.4537 −4.4021 | −2.624 | 0.0038 |
| Our DFT code | r2scan+rvv10 (spin) | 500 | Eu2Cr2Nb4O16 | 11.790 | 76 | −241.10023 | −4.3685 −4.3206 | −0.051 | 0.0105 |
| Our DFT code | r2scan+rvv10 (spin) | 500 | Eu2Cr2Nb4O16 | 11.778 | 76 | −241.10050 | −4.3624 −4.3144 | 0.013 | 0.0089 |
| Our DFT code | r2scan+rvv10 (spin) | 500 | Eu2Cr2Nb4O16 | 11.779 | 76 | −241.10053 | −4.3630 −4.3150 | −0.010 | 0.0119 |
| Our DFT code | r2scan+rvv10 (spin) | 500 | Eu2Cr2Nb4O16 | 11.778 | 76 | −241.10054 | −4.3627 −4.3146 | 0.004 | 0.0100 |
| Our DFT code | r2scan+rvv10 (spin) | 500 | Eu2Cr2Nb4O16 | 11.582 | 76 | −241.21137 | −4.2124 −4.2089 | −0.041 | 0.0120 |
| Our DFT code | r2scan+rvv10 (spin) | 500 | Eu2Cr2Nb4O16 | 11.587 | 76 | −240.66593 |  | −0.021 | 0.0063 |
| Our DFT code | r2scan+rvv10 (spin) | 500 | Eu2Cr2Nb4O16 | 11.581 | 76 | −240.66722 |  | −0.035 | 0.0100 |
